# More states and competing phases in DFT: Rb3SrCaCdCl9

DFT here is VASP in r²SCAN+rVV10.

Cd, as DFT relaxed it:
P63/mmc; a 2.915, b 2.915, c 5.952, α 90.0, β 90.0, γ 120.0
Cd 2c 0.333 0.667 0.250
Cd has 12 neighbours at 2.91–3.42 Å.

The relaxation of Cd on the coarser k-mesh, printed by the script:
step  energy/eV  volume/Å³  force/(eV/Å)  pressure/GPa  cycles
   1  -39.48589     44.242             0        -1.355       8
   2  -39.49106     45.114             0        -1.606      11
   3  -39.48535     42.386             0         2.495      11
   4   -39.4974     43.786             0         0.094      10

VASP's OSZICAR for Cd, on the final 13×13×6 k-mesh:
       N       E                     dE             d eps       ncg     rms          rms(c)
DAV:   1    -0.394842596494E+02   -0.39484E+02   -0.24945E-01  5768   0.341E+00    0.131E+00
DAV:   2    -0.394793003048E+02    0.49593E-02   -0.15863E-02  8184   0.107E+00    0.406E-01
DAV:   3    -0.394798491820E+02   -0.54888E-03   -0.11202E-03  7752   0.249E-01    0.113E-01
DAV:   4    -0.394800318681E+02   -0.18269E-03   -0.32725E-04  7152   0.955E-02    0.194E-02
DAV:   5    -0.394800346237E+02   -0.27556E-05   -0.81918E-06  7720   0.192E-02    0.607E-03
DAV:   6    -0.394800365251E+02   -0.19013E-05   -0.18674E-06  6368   0.738E-03    0.157E-03
DAV:   7    -0.394800372886E+02   -0.76359E-06   -0.15389E-07  4368   0.355E-03    0.412E-04
DAV:   8    -0.394800372966E+02   -0.79663E-08   -0.46386E-08  4152   0.198E-03
   1 F= -.39480037E+02 E0= -.39477791E+02  d E =-.449226E-02

Rb4CaCl6, as DFT relaxed it:
R-3c; a 12.441, b 12.441, c 15.632, α 90.0, β 90.0, γ 120.0
Rb 18e 0.000 0.372 0.250
Rb 6a 0.333 0.667 0.417
Ca 6b 0.333 0.667 0.167
Cl 36f 0.972 0.163 0.101
Rb has 6 or 8 Cl at 3.21–3.49 Å; Ca has 6 Cl at 2.73 Å.

The relaxation of Rb4CaCl6 on the coarser k-mesh, printed by the script:
step   energy/eV  volume/Å³  force/(eV/Å)  pressure/GPa  cycles
   1  -272.79381    729.309        0.0275        -0.657      21
   2  -272.84119    714.819         0.025        -0.342      14
   3  -272.86159     698.48        0.0063         0.086      15

VASP's OSZICAR for Rb4CaCl6, on the final 3×3×3 k-mesh:
       N       E                     dE             d eps       ncg     rms          rms(c)
DAV:   1    -0.272871047645E+03   -0.27287E+03   -0.46310E+00  1504   0.814E+00    0.151E+01
DAV:   2    -0.272861984675E+03    0.90630E-02   -0.46878E-01  2648   0.346E+00    0.395E+00
DAV:   3    -0.272859332590E+03    0.26521E-02   -0.88202E-02  2320   0.916E-01    0.612E+00
DAV:   4    -0.272864201696E+03   -0.48691E-02   -0.19427E-02  2432   0.481E-01    0.278E+00
DAV:   5    -0.272862820483E+03    0.13812E-02   -0.11093E-02  1888   0.329E-01    0.387E+00
DAV:   6    -0.272862434250E+03    0.38623E-03   -0.52679E-03  2424   0.224E-01    0.400E-01
DAV:   7    -0.272862503772E+03   -0.69522E-04   -0.71396E-04  2528   0.798E-02    0.982E-01
DAV:   8    -0.272862486908E+03    0.16863E-04   -0.12383E-04  2104   0.399E-02    0.338E-01
DAV:   9    -0.272862493390E+03   -0.64821E-05   -0.40033E-05  1468   0.181E-02
   1 F= -.27286249E+03 E0= -.27286249E+03  d E =-.502074E-34

Rb2CdCl4, as DFT relaxed it:
I4/mmm; a 5.168, b 5.168, c 16.144, α 90.0, β 90.0, γ 90.0
Rb 4e 0.500 0.500 0.860
Cd 2a 0.000 0.000 0.000
Cl 4c 0.000 0.500 0.000
Cl 4e 0.500 0.500 0.661
Rb has 9 Cl at 3.21–3.67 Å; Cd has 6 Cl at 2.58–2.60 Å.

The relaxation of Rb2CdCl4 on the coarser k-mesh, printed by the script:
step  energy/eV  volume/Å³  force/(eV/Å)  pressure/GPa  cycles
   1  -87.97561    220.646        0.0426        -0.525       9
   2  -87.98394    216.262        0.0423        -0.063      13
   3   -87.9847    215.571        0.0011         0.059      12

VASP's OSZICAR for Rb2CdCl4, on the final 5×5×3 k-mesh:
       N       E                     dE             d eps       ncg     rms          rms(c)
DAV:   1    -0.880002463008E+02   -0.88000E+02   -0.17308E+00  2084   0.903E+00    0.376E+00
DAV:   2    -0.879821075712E+02    0.18139E-01   -0.21688E-01  3316   0.377E+00    0.343E+00
DAV:   3    -0.879836356912E+02   -0.15281E-02   -0.30906E-02  3552   0.730E-01    0.165E+00
DAV:   4    -0.879842494887E+02   -0.61380E-03   -0.36292E-03  3190   0.406E-01    0.239E+00
DAV:   5    -0.879848912251E+02   -0.64174E-03   -0.10725E-03  2548   0.214E-01    0.152E+00
DAV:   6    -0.879849084672E+02   -0.17242E-04   -0.28531E-04  3100   0.102E-01    0.518E-01
DAV:   7    -0.879849129992E+02   -0.45319E-05   -0.29376E-05  2810   0.339E-02    0.392E-01
DAV:   8    -0.879849106685E+02    0.23307E-05   -0.13177E-05  2876   0.247E-02    0.201E-01
DAV:   9    -0.879849105155E+02    0.15298E-06   -0.38918E-06  2094   0.948E-03
   1 F= -.87984911E+02 E0= -.87984911E+02  d E =-.213607E-21

Rb4Cd3Cl10, as DFT relaxed it:
I4/mmm; a 5.179, b 5.179, c 36.593, α 90.0, β 90.0, γ 90.0
Rb 4e 0.000 0.000 0.568
Rb 4e 0.500 0.500 0.801
Cd 4e 0.500 0.500 0.643
Cd 2a 0.000 0.000 0.000
Cl 8g 0.500 0.000 0.638
Cl 4e 0.500 0.500 0.571
Cl 4e 0.500 0.500 0.713
Cl 4c 0.000 0.500 0.000
Rb has 9 or 12 Cl at 3.22–3.69 Å; Cd has 6 Cl at 2.55–2.64 Å.

The relaxation of Rb4Cd3Cl10 on the coarser k-mesh, printed by the script:
step   energy/eV  volume/Å³  force/(eV/Å)  pressure/GPa  cycles
   1  -211.57722    501.208        0.0455        -0.599      12
   2  -211.59701    491.251        0.0472        -0.026      12
   3  -211.59945    490.672        0.0367         0.015      26
   4  -211.59794    490.337        0.0633         0.153      17
   5  -211.59905    490.674        0.0286         0.087      15
   6  -211.59918    490.665        0.0202         0.079      17
   7  -211.59928    490.744        0.0017         0.062      17

VASP's OSZICAR for Rb4Cd3Cl10, on the final 5×5×2 k-mesh:
       N       E                     dE             d eps       ncg     rms          rms(c)
DAV:   1    -0.211655170082E+03   -0.21166E+03   -0.44192E+00  4004   0.967E+00    0.460E+00
DAV:   2    -0.211613887855E+03    0.41282E-01   -0.71803E-01  5134   0.437E+00    0.806E+00
DAV:   3    -0.211614898958E+03   -0.10111E-02   -0.81920E-02  6140   0.980E-01    0.407E+00
DAV:   4    -0.211602910180E+03    0.11989E-01   -0.25226E-02  4744   0.786E-01    0.169E+00
DAV:   5    -0.211603083994E+03   -0.17381E-03   -0.26667E-02  5250   0.574E-01    0.206E+00
DAV:   6    -0.211603337271E+03   -0.25328E-03   -0.38456E-03  5352   0.295E-01    0.171E+00
DAV:   7    -0.211603206970E+03    0.13030E-03   -0.68472E-04  5448   0.191E-01    0.131E+00
DAV:   8    -0.211603155713E+03    0.51257E-04   -0.55429E-04  5080   0.952E-02    0.821E-01
DAV:   9    -0.211603147147E+03    0.85664E-05   -0.94395E-05  6104   0.459E-02    0.688E-01
DAV:  10    -0.211603136375E+03    0.10772E-04   -0.18329E-05  3976   0.321E-02    0.401E-01
DAV:  11    -0.211603136142E+03    0.23267E-06   -0.22829E-05  3768   0.178E-02
   1 F= -.21160314E+03 E0= -.21160314E+03  d E =-.448842E-20

SrCl2, as DFT relaxed it:
Fm-3m; a 6.952, b 6.952, c 6.952, α 90.0, β 90.0, γ 90.0
Sr 4a 0.000 0.000 0.000
Cl 8c 0.250 0.250 0.750
Sr has 8 Cl at 3.01 Å.

The relaxation of SrCl2 on the coarser k-mesh, printed by the script:
step  energy/eV  volume/Å³  force/(eV/Å)  pressure/GPa  cycles
   1  -39.74588     85.289             0        -0.532       8
   2  -39.74805     83.595             0          0.25      11
   3  -39.74831     83.998             0         0.042      10

VASP's OSZICAR for SrCl2, on the final 6×6×6 k-mesh:
       N       E                     dE             d eps       ncg     rms          rms(c)
DAV:   1    -0.397494506086E+02   -0.39749E+02   -0.57313E-01  1072   0.428E+00    0.785E+00
DAV:   2    -0.397487484430E+02    0.70217E-03   -0.10613E-02  1488   0.588E-01    0.437E+00
DAV:   3    -0.397483938243E+02    0.35462E-03   -0.47179E-03  1120   0.413E-01    0.383E-01
DAV:   4    -0.397483275663E+02    0.66258E-04   -0.53189E-04  1216   0.125E-01    0.362E-01
DAV:   5    -0.397483342219E+02   -0.66556E-05   -0.30353E-05  1360   0.344E-02    0.506E-02
DAV:   6    -0.397483377114E+02   -0.34894E-05   -0.40301E-06  1312   0.124E-02    0.381E-02
DAV:   7    -0.397483393218E+02   -0.16104E-05   -0.98211E-07  1120   0.599E-03    0.141E-03
DAV:   8    -0.397483389299E+02    0.39185E-06   -0.40353E-08   736   0.108E-03
   1 F= -.39748339E+02 E0= -.39748339E+02  d E =-.380541E-18

Rb2SrCl4, as DFT relaxed it:
Pbam; a 8.048, b 12.850, c 4.524, α 90.0, β 90.0, γ 90.0
Rb 4h 0.925 0.819 0.500
Sr 2c 0.000 0.500 0.000
Cl 4g 0.641 0.798 0.000
Cl 4h 0.781 0.551 0.500
Rb has 7 Cl at 3.22–3.63 Å; Sr has 6 Cl at 2.84–2.94 Å.

The relaxation of Rb2SrCl4 on the coarser k-mesh, printed by the script:
step   energy/eV  volume/Å³  force/(eV/Å)  pressure/GPa  cycles
   1    -184.009    486.439        0.0168        -0.501       9
   2  -184.03543     476.77        0.0215        -0.163      12
   3  -184.04941     470.41        0.0425         0.035      12
   4   -184.0527    465.459        0.0269         0.122      12
   5   -184.0546    467.853         0.002         0.046      13

VASP's OSZICAR for Rb2SrCl4, on the final 5×3×2 k-mesh:
       N       E                     dE             d eps       ncg     rms          rms(c)
DAV:   1    -0.184077263424E+03   -0.18408E+03   -0.31309E+00  2096   0.796E+00    0.250E+01
DAV:   2    -0.184053103270E+03    0.24160E-01   -0.23375E-01  2904   0.161E+00    0.116E+01
DAV:   3    -0.184053169364E+03   -0.66095E-04   -0.20532E-02  2540   0.460E-01    0.765E+00
DAV:   4    -0.184054958973E+03   -0.17896E-02   -0.11691E-02  2240   0.444E-01    0.116E+00
DAV:   5    -0.184055050081E+03   -0.91108E-04   -0.19338E-03  2192   0.164E-01    0.328E-01
DAV:   6    -0.184055042429E+03    0.76525E-05   -0.27151E-04  2912   0.544E-02    0.185E-01
DAV:   7    -0.184055042441E+03   -0.11931E-07   -0.21337E-05  2080   0.167E-02
   1 F= -.18405504E+03 E0= -.18405504E+03  d E =-.313822E-34
